# A shear to the peak of the stress for S273: NaFeCuO2

Its self-consistent runs, the preliminary ones and those for corrections included. Energies and band edges depend on the program, functional, cutoff and k-points
| Program | Functional | Cutoff (eV) | Cell | Å³/atom | k-points | Energy (eV) | Pressure (GPa) | Largest force (eV/Å) |
| --- | --- | --- | --- | --- | --- | --- | --- | --- |
| Our DFT code | r2scan+rvv10 (spin) | 500 | Na4Cu4Fe4O8 | 11.560 | 17 | −54962.75348 | −0.097 | 0.0271 |
| Our DFT code | r2scan+rvv10 (spin) | 500 | Na4Cu4Fe4O8 | 11.558 | 56 | −54962.75400 | 0.007 | 0.0042 |
| Our DFT code | r2scan+rvv10 (spin) | 500 | Na4Cu4Fe4O8 | 11.558 | 111 | −54962.75394 | 0.008 | 0.0044 |
| Our DFT code | r2scan+rvv10 (spin) | 500 | Na4Cu4Fe4O8 | 11.558 | 88 | −54962.74686 | 0.119 | 0.0014 |
| Our DFT code | r2scan+rvv10 (spin) | 500 | Na4Cu4Fe4O8 | 11.674 | 88 | −54962.73891 | −0.817 | 0.0007 |
| Our DFT code | r2scan+rvv10 (spin) | 500 | Na4Cu4Fe4O8 | 11.674 | 88 | −54962.73404 | −0.791 | 0.0012 |
| Our DFT code | r2scan+rvv10 (spin) | 500 | Na4Cu4Fe4O8 | 11.674 | 88 | −54962.73848 | −0.764 | 0.0009 |
| Our DFT code | r2scan+rvv10 (spin) | 500 | Na4Cu4Fe4O8 | 11.573 | 88 | −54962.74718 | −0.004 | 0.0020 |
| Our DFT code | r2scan+rvv10 (spin) | 500 | Na4Cu4Fe4O8 | 11.572 | 88 | −54962.74718 | 0.002 | 0.0016 |
| Our DFT code | r2scan+rvv10 (spin) | 500 | Na4Cu4Fe4O8 | 11.615 | 88 | −54962.64406 | 0.116 | 0.0019 |
| Our DFT code | r2scan+rvv10 (spin) | 500 | Na4Cu4Fe4O8 | 11.629 | 88 | −54962.64431 | 0.008 | 0.0012 |
| Our DFT code | r2scan+rvv10 (spin) | 500 | Na4Cu4Fe4O8 | 11.704 | 88 | −54962.32086 | 0.323 | 0.0096 |
| Our DFT code | r2scan+rvv10 (spin) | 500 | Na4Cu4Fe4O8 | 11.746 | 88 | −54962.32182 | 0.014 | 0.0035 |
| Our DFT code | r2scan+rvv10 (spin) | 500 | Na4Cu4Fe4O8 | 11.863 | 88 | −54961.81598 | 0.392 | 0.0031 |
| Our DFT code | r2scan+rvv10 (spin) | 500 | Na4Cu4Fe4O8 | 11.916 | 88 | −54961.81595 | 0.039 | 0.0050 |
| Our DFT code | r2scan+rvv10 (spin) | 500 | Na4Cu4Fe4O8 | 12.087 | 88 | −54961.17703 | 0.444 | 0.0081 |
| Our DFT code | r2scan+rvv10 (spin) | 500 | Na4Cu4Fe4O8 | 12.151 | 88 | −54961.17785 | 0.045 | 0.0078 |
| Our DFT code | r2scan+rvv10 (spin) | 500 | Na4Cu4Fe4O8 | 12.386 | 88 | −54960.46947 | 0.365 | 0.0057 |
| Our DFT code | r2scan+rvv10 (spin) | 500 | Na4Cu4Fe4O8 | 12.444 | 88 | −54960.46923 | 0.068 | 0.0087 |
| Our DFT code | r2scan+rvv10 (spin) | 500 | Na4Cu4Fe4O8 | 12.459 | 88 | −54960.46860 | 0.015 | 0.0124 |
| Our DFT code | r2scan+rvv10 (spin) | 500 | Na4Cu4Fe4O8 | 12.505 | 88 | −54960.46321 | −0.090 | 0.0070 |
| Our DFT code | r2scan+rvv10 (spin) | 500 | Na4Cu4Fe4O8 | 12.554 | 88 | −54960.44810 | −0.048 | 0.0084 |
| Our DFT code | r2scan+rvv10 (spin) | 500 | Na4Cu4Fe4O8 | 12.529 | 88 | −54960.45259 | 0.029 | 0.0101 |
| Our DFT code | r2scan+rvv10 (spin) | 500 | Na4Cu4Fe4O8 | 12.536 | 88 | −54960.45082 | 0.021 | 0.0051 |
| Our DFT code | r2scan+rvv10 (spin) | 500 | Na4Cu4Fe4O8 | 12.034 | 88 | −54961.50962 | 0.013 | 0.0096 |
| Our DFT code | r2scan+rvv10 (spin) | 500 | Na4Cu4Fe4O8 | 12.344 | 88 | −54960.81549 | −0.253 | 0.0084 |
| Our DFT code | r2scan+rvv10 (spin) | 500 | Na4Cu4Fe4O8 | 12.303 | 88 | −54960.82315 | 0.003 | 0.0086 |
| Our DFT code | r2scan+rvv10 (spin) | 500 | Na4Cu4Fe4O8 | 12.227 | 88 | −54961.00255 | 0.018 | 0.0073 |
| Our DFT code | r2scan+rvv10 (spin) | 500 | Na4Cu4Fe4O8 | 12.419 | 88 | −54960.63400 | −0.214 | 0.0101 |
| Our DFT code | r2scan+rvv10 (spin) | 500 | Na4Cu4Fe4O8 | 12.382 | 88 | −54960.64346 | −0.007 | 0.0088 |
